# Searches of neighbouring compositions: SbWS4F

DFT here is VASP in r²SCAN+rVV10. “The potential” is a learned interatomic potential.

WS3, as DFT relaxed it:
P1; a 6.344, b 6.345, c 28.518, α 88.2, β 84.2, γ 60.1
W 0.972 0.381 0.975
W 0.418 0.689 0.755
W 0.364 0.496 0.536
W 0.473 0.881 0.975
W 0.918 0.189 0.755
W 0.865 0.496 0.536
W 0.972 0.882 0.975
W 0.418 0.189 0.755
W 0.364 0.996 0.536
W 0.473 0.381 0.975
W 0.918 0.689 0.755
W 0.864 0.996 0.536
S 0.905 0.048 0.345
S 0.402 0.570 0.369
S 0.111 0.054 0.030
S 0.556 0.862 0.810
S 0.502 0.669 0.591
S 0.168 0.542 0.920
S 0.612 0.849 0.700
S 0.561 0.655 0.481
S 0.490 0.352 0.191
S 0.493 0.799 0.243
S 0.188 0.136 0.333
S 0.611 0.054 0.030
S 0.056 0.362 0.810
S 0.003 0.168 0.591
S 0.667 0.542 0.920
S 0.112 0.349 0.700
S 0.058 0.158 0.481
S 0.305 0.462 0.133
S 0.660 0.568 0.189
S 0.433 0.872 0.375
S 0.111 0.554 0.029
S 0.556 0.362 0.810
S 0.503 0.169 0.591
S 0.168 0.041 0.920
S 0.612 0.349 0.700
S 0.559 0.156 0.480
S 0.003 0.795 0.150
S 0.150 0.092 0.220
S 0.633 0.325 0.314
S 0.612 0.555 0.030
S 0.056 0.862 0.810
S 0.003 0.670 0.591
S 0.667 0.042 0.920
S 0.112 0.849 0.700
S 0.058 0.657 0.481
S 0.153 0.026 0.152
W has 6 S at 2.40–2.41 Å; S–S contacts of 1.98–2.20 Å.

The relaxation of WS3 on the coarser k-mesh, printed by the script:
step   energy/eV  volume/Å³  force/(eV/Å)  pressure/GPa  cycles
   1  -951.10831    967.964        0.3019         1.048       9
   2  -951.14774    981.752        0.2992          0.61      13
   3   -951.1986    989.264        0.0676         0.155      11
   4  -951.20039    990.206        0.0155         0.083      11

VASP's OSZICAR for WS3, on the final 4×4×1 k-mesh:
       N       E                     dE             d eps       ncg     rms          rms(c)
DAV:   1    -0.951764837319E+03   -0.95176E+03   -0.13970E+01  5248   0.109E+01    0.109E+02
DAV:   2    -0.951217824955E+03    0.54701E+00   -0.19369E+00  5634   0.324E+00    0.678E+01
DAV:   3    -0.951246123002E+03   -0.28298E-01   -0.47811E-01  5808   0.160E+00    0.339E+00
DAV:   4    -0.951234042889E+03    0.12080E-01   -0.89862E-02  5904   0.633E-01    0.641E-01
DAV:   5    -0.951231880305E+03    0.21626E-02   -0.20053E-02  5808   0.289E-01    0.617E-01
DAV:   6    -0.951231537810E+03    0.34250E-03   -0.38188E-03  6328   0.136E-01    0.291E-01
DAV:   7    -0.951231377775E+03    0.16004E-03   -0.61784E-04  5912   0.856E-02    0.163E-01
DAV:   8    -0.951231370456E+03    0.73188E-05   -0.33874E-04  5528   0.400E-02    0.802E-02
DAV:   9    -0.951231356145E+03    0.14311E-04   -0.46921E-05  5072   0.181E-02
   1 F= -.95123136E+03 E0= -.95123136E+03  d E =-.536612E-31

SbWS2F3, as DFT relaxed it:
P1; a 5.441, b 6.337, c 14.400, α 88.4, β 83.2, γ 89.6
Sb 0.912 0.400 0.151
Sb 0.421 0.453 0.894
Sb 0.940 0.954 0.848
Sb 0.432 0.900 0.106
W 0.085 0.429 0.501
W 0.086 0.928 0.502
W 0.584 0.179 0.502
W 0.585 0.679 0.502
S 0.885 0.673 0.611
S 0.953 0.686 0.392
S 0.453 0.436 0.392
S 0.384 0.422 0.611
S 0.454 0.936 0.393
S 0.385 0.923 0.612
S 0.885 0.173 0.611
S 0.953 0.185 0.392
F 0.217 0.613 0.813
F 0.116 0.222 0.064
F 0.215 0.607 0.116
F 0.623 0.167 0.147
F 0.776 0.517 0.043
F 0.070 0.849 0.959
F 0.657 0.399 0.788
F 0.626 0.745 0.191
F 0.736 0.144 0.931
F 0.238 0.191 0.851
F 0.638 0.756 0.885
F 0.192 0.971 0.208
Sb has 4 F at 1.91–2.25 Å; W has 6 S at 2.39–2.41 Å.

The relaxation of SbWS2F3 on the coarser k-mesh, printed by the script:
step   energy/eV  volume/Å³  force/(eV/Å)  pressure/GPa  cycles
   1   -460.3074    494.837           0.7         1.473      13
   2  -460.28919     504.46        0.8112         1.031      13
   3  -460.35856    497.604        0.3265        -0.218      14
   4   -460.3689    494.127        0.1212        -0.067      14
   5  -460.37243    493.414         0.087         0.125      12
   6  -460.37495    494.659        0.1119         0.039      13
   7  -460.37659    494.015         0.048        -0.004      18
   8  -460.37669     492.95        0.0433        -0.024      15
   9  -460.37682    492.304        0.0328             0      15
  10  -460.37592    490.458        0.0714         0.159      12
  11  -460.37684    491.778        0.0616         0.168      17
  12  -460.37686    492.575        0.0602         0.053      15
  13  -460.37734    492.824        0.0266         0.056      16

VASP's OSZICAR for SbWS2F3, on the final 4×4×2 k-mesh:
       N       E                     dE             d eps       ncg     rms          rms(c)
DAV:   1    -0.460468793554E+03   -0.46047E+03   -0.72589E+00 11304   0.224E+01    0.633E+01
DAV:   2    -0.460315863487E+03    0.15293E+00   -0.10439E+00 12336   0.816E+00    0.403E+01
DAV:   3    -0.460350379951E+03   -0.34516E-01   -0.31670E-01 12104   0.659E+00    0.145E+00
DAV:   4    -0.460312515803E+03    0.37864E-01   -0.13703E-01 12336   0.295E+00    0.679E-01
DAV:   5    -0.460311566948E+03    0.94886E-03   -0.27683E-02 12224   0.111E+00    0.614E-01
DAV:   6    -0.460311000728E+03    0.56622E-03   -0.34959E-03 12224   0.432E-01    0.350E-01
DAV:   7    -0.460310469564E+03    0.53116E-03   -0.77530E-04 10680   0.264E-01    0.134E-01
DAV:   8    -0.460310263728E+03    0.20584E-03   -0.56114E-04 11320   0.187E-01    0.312E-02
DAV:   9    -0.460310228875E+03    0.34854E-04   -0.22270E-04  9656   0.820E-02    0.314E-02
DAV:  10    -0.460310198226E+03    0.30648E-04   -0.33438E-05  6216   0.602E-02    0.160E-02
DAV:  11    -0.460310186925E+03    0.11301E-04   -0.66198E-05  7672   0.737E-02    0.918E-03
DAV:  12    -0.460310186860E+03    0.65636E-07   -0.27685E-05  6512   0.612E-02
   1 F= -.46031019E+03 E0= -.46031019E+03  d E =-.335719E-56

SbSF, as DFT relaxed it:
P21/c; a 4.331, b 8.152, c 6.727, α 90.0, β 90.1, γ 90.0
Sb 4e 0.583 0.131 0.244
S 4e 0.245 0.177 0.535
F 4e 0.710 0.456 0.351
Sb has 3 S/F at 2.01–2.56 Å.

The relaxation of SbSF on the coarser k-mesh, printed by the script:
step   energy/eV  volume/Å³  force/(eV/Å)  pressure/GPa  cycles
   1  -159.09522    241.196        0.3141         1.566      11
   2  -159.09485    236.403        0.3237         2.053      11
   3  -159.12066    242.362        0.0989        -0.156      13
   4  -159.13366    239.735        0.0471        -0.161      12
   5  -159.13522    239.022        0.0147         0.117      11
   6  -159.13553    238.578         0.013         0.068      12
   7  -159.13498    237.497        0.0114         0.091      12

VASP's OSZICAR for SbSF, on the final 5×4×3 k-mesh:
       N       E                     dE             d eps       ncg     rms          rms(c)
DAV:   1    -0.159143603203E+03   -0.15914E+03   -0.29813E+00  6040   0.243E+01    0.200E+00
DAV:   2    -0.159125587683E+03    0.18016E-01   -0.42063E-01  6464   0.142E+01    0.132E+00
DAV:   3    -0.159134648838E+03   -0.90612E-02   -0.10955E-01  6512   0.418E+00    0.903E-01
DAV:   4    -0.159136340087E+03   -0.16912E-02   -0.23641E-02  6344   0.335E+00    0.515E-01
DAV:   5    -0.159134820345E+03    0.15197E-02   -0.62952E-03  6512   0.210E+00    0.158E-01
DAV:   6    -0.159135195611E+03   -0.37527E-03   -0.19136E-03  6360   0.370E-01    0.113E-01
DAV:   7    -0.159135210233E+03   -0.14621E-04   -0.13982E-04  5928   0.126E-01    0.112E-01
DAV:   8    -0.159135194988E+03    0.15245E-04   -0.36739E-06  2976   0.586E-02    0.105E-01
DAV:   9    -0.159135088594E+03    0.10639E-03   -0.26276E-04  4904   0.318E-01    0.255E-02
DAV:  10    -0.159135094496E+03   -0.59018E-05   -0.90073E-05  4800   0.641E-02    0.298E-02
DAV:  11    -0.159135096043E+03   -0.15469E-05   -0.18425E-06  2768   0.499E-02
   1 F= -.15913510E+03 E0= -.15913510E+03  d E =-.242341E-11

SbS3, as DFT relaxed it:
P1; a 4.130, b 5.686, c 29.179, α 94.6, β 90.5, γ 110.6
Sb 0.075 0.366 0.860
Sb 0.586 0.745 0.774
Sb 0.950 0.860 0.572
Sb 0.604 0.254 0.491
Sb 0.580 0.385 0.186
Sb 0.119 0.803 0.107
S 0.446 0.312 0.793
S 0.229 0.803 0.841
S 0.586 0.551 0.919
S 0.115 0.588 0.709
S 0.587 0.274 0.960
S 0.125 0.932 0.689
S 0.295 0.810 0.504
S 0.028 0.296 0.558
S 0.424 0.047 0.634
S 0.960 0.432 0.391
S 0.929 0.122 0.427
S 0.599 0.294 0.338
S 0.959 0.356 0.117
S 0.730 0.832 0.175
S 0.053 0.502 0.249
S 0.639 0.722 0.042
S 0.827 0.176 0.283
S 0.371 0.349 0.020
Sb has 3 S at 2.44–2.62 Å; S–S contacts of 2.05–2.08 Å.

The relaxation of SbS3 on the coarser k-mesh, printed by the script:
step   energy/eV  volume/Å³  force/(eV/Å)  pressure/GPa  cycles
   1   -296.1934    618.754        0.2464         1.013      11
   2  -296.22588    631.203        0.2381         0.667      10
   3  -296.28518    638.925        0.0482         0.145      10
   4  -296.28863    638.876        0.0219         0.078      10

VASP's OSZICAR for SbS3, on the final 6×5×1 k-mesh:
       N       E                     dE             d eps       ncg     rms          rms(c)
DAV:   1    -0.296325756394E+03   -0.29633E+03   -0.50160E+00  7760   0.229E+01    0.311E+00
DAV:   2    -0.296309718204E+03    0.16038E-01   -0.66515E-01  7448   0.931E+00    0.218E+00
DAV:   3    -0.296321667578E+03   -0.11949E-01   -0.15519E-01  8152   0.514E+00    0.949E-01
DAV:   4    -0.296325403939E+03   -0.37364E-02   -0.42649E-02  7992   0.193E+00    0.233E-01
DAV:   5    -0.296324943142E+03    0.46080E-03   -0.52564E-03  7520   0.817E-01    0.140E-01
DAV:   6    -0.296324859319E+03    0.83822E-04   -0.13584E-03  7712   0.597E-01    0.671E-02
DAV:   7    -0.296324937642E+03   -0.78323E-04   -0.62785E-04  6960   0.174E-01    0.298E-02
DAV:   8    -0.296324947436E+03   -0.97946E-05   -0.18523E-05  3856   0.948E-02    0.144E-02
DAV:   9    -0.296324953752E+03   -0.63153E-05   -0.14622E-05  3528   0.409E-02
   1 F= -.29632495E+03 E0= -.29632495E+03  d E =-.416068E-16

WSF4, as DFT relaxed it:
Pca21; a 16.788, b 5.143, c 9.556, α 90.0, β 90.0, γ 90.0
W 4a 0.345 0.968 0.583
W 4a 0.376 0.657 0.192
S 4a 0.359 0.065 0.794
S 4a 0.482 0.532 0.286
F 4a 0.389 0.636 0.575
F 4a 0.402 0.987 0.127
F 4a 0.244 0.790 0.589
F 4a 0.286 0.239 0.511
F 4a 0.327 0.844 0.346
F 4a 0.386 0.528 0.013
F 4a 0.306 0.395 0.239
F 4a 0.437 0.099 0.504
W has 5 S/F at 1.84–2.09 Å.

The relaxation of WSF4 on the coarser k-mesh, printed by the script:
step   energy/eV  volume/Å³  force/(eV/Å)  pressure/GPa  cycles
   1  -691.03903      861.2        0.1185        -0.316      10
   2   -691.0639    844.087        0.1224        -0.043      12
   3  -691.10408    836.002         0.055         0.055      13
   4  -691.11008    829.323        0.0429          0.09      13
   5  -691.11643    827.721        0.0788         0.077      13
   6  -691.12103    833.178        0.0466        -0.174      17
   7  -691.12856    830.394        0.0572        -0.088      11
   8  -691.13251    826.736        0.0286        -0.089      11
   9  -691.13129    822.043        0.0806        -0.111      11
  10  -691.13658    825.044        0.0378        -0.051      16

VASP's OSZICAR for WSF4, on the final 5×3×2 k-mesh:
       N       E                     dE             d eps       ncg     rms          rms(c)
DAV:   1    -0.691317520631E+03   -0.69132E+03   -0.10690E+01  7328   0.153E+01    0.107E+02
DAV:   2    -0.691137950399E+03    0.17957E+00   -0.56074E-01  8944   0.447E+00    0.640E+01
DAV:   3    -0.691146467882E+03   -0.85175E-02   -0.11680E-01  8952   0.157E+00    0.418E+00
DAV:   4    -0.691139401881E+03    0.70660E-02   -0.22131E-02  8816   0.101E+00    0.565E-01
DAV:   5    -0.691137943768E+03    0.14581E-02   -0.36061E-03  8952   0.259E-01    0.370E-01
DAV:   6    -0.691137974771E+03   -0.31003E-04   -0.12083E-03  8504   0.162E-01    0.855E-02
DAV:   7    -0.691137966872E+03    0.78992E-05   -0.48217E-05  5768   0.491E-02
   1 F= -.69113797E+03 E0= -.69113797E+03  d E =-.351659E-28

WS2, as DFT relaxed it:
R3m; a 3.172, b 3.172, c 18.691, α 90.0, β 90.0, γ 120.0
W 3a 0.667 0.333 0.333
S 3a 0.333 0.667 0.249
S 3a 0.667 0.333 0.083
W has 6 S at 2.41 Å.

The relaxation of WS2 on the coarser k-mesh, printed by the script:
step  energy/eV  volume/Å³  force/(eV/Å)  pressure/GPa  cycles
   1  -71.53157     57.005        0.0305        -1.959       9
   2  -71.53966     55.867        0.0245        -1.489      10
   3  -71.54477     53.664        0.0147         0.547      11
   4  -71.54567     54.423        0.0093         0.079       9
   5  -71.54575     54.303        0.0007         0.058       9

VASP's OSZICAR for WS2, on the final 8×9×4 k-mesh:
       N       E                     dE             d eps       ncg     rms          rms(c)
DAV:   1    -0.715580273194E+02   -0.71558E+02   -0.85244E-01  8456   0.641E+00    0.334E+01
DAV:   2    -0.715469402266E+02    0.11087E-01   -0.73968E-02  9476   0.118E+00    0.206E+01
DAV:   3    -0.715542932980E+02   -0.73531E-02   -0.47546E-02  9268   0.991E-01    0.855E-01
DAV:   4    -0.715471788317E+02    0.71145E-02   -0.22818E-02  8668   0.592E-01    0.187E-01
DAV:   5    -0.715475467520E+02   -0.36792E-03   -0.10626E-03  9196   0.181E-01    0.433E-01
DAV:   6    -0.715475427840E+02    0.39680E-05   -0.59547E-05 10116   0.407E-02    0.211E-01
DAV:   7    -0.715475456046E+02   -0.28206E-05   -0.24997E-06  9252   0.966E-03    0.656E-02
DAV:   8    -0.715475444787E+02    0.11259E-05   -0.56508E-07  5656   0.499E-03    0.143E-02
DAV:   9    -0.715475447410E+02   -0.26229E-06   -0.49940E-08  4808   0.154E-03
   1 F= -.71547545E+02 E0= -.71547545E+02  d E =-.313206E-84

Sb2S3, as DFT relaxed it:
Pnma; a 11.475, b 3.845, c 11.196, α 90.0, β 90.0, γ 90.0
Sb 4c 0.852 0.750 0.465
Sb 4c 0.971 0.250 0.173
S 4c 0.876 0.750 0.061
S 4c 0.049 0.750 0.377
S 4c 0.295 0.250 0.191
Sb has 3 or 5 S at 2.47–2.84 Å.

The relaxation of Sb2S3 on the coarser k-mesh, printed by the script:
step   energy/eV  volume/Å³  force/(eV/Å)  pressure/GPa  cycles
   1  -302.89899    516.217        0.0792        -0.715       8
   2   -302.9469    505.945         0.094        -0.321      10
   3  -302.97027    494.405         0.021         0.023      11
   4  -302.97077    493.942        0.0089         0.078       9

VASP's OSZICAR for Sb2S3, on the final 6×2×2 k-mesh:
       N       E                     dE             d eps       ncg     rms          rms(c)
DAV:   1    -0.302974441278E+03   -0.30297E+03   -0.69803E+00  7000   0.150E+01    0.329E+00
DAV:   2    -0.302944178134E+03    0.30263E-01   -0.40255E-01  7224   0.874E+00    0.234E+00
DAV:   3    -0.302962520604E+03   -0.18342E-01   -0.15307E-01  7768   0.275E+00    0.724E-01
DAV:   4    -0.302960454664E+03    0.20659E-02   -0.21631E-02  7176   0.232E+00    0.262E-01
DAV:   5    -0.302960304335E+03    0.15033E-03   -0.34675E-03  7104   0.706E-01    0.856E-02
DAV:   6    -0.302960354734E+03   -0.50399E-04   -0.45121E-04  6904   0.300E-01    0.515E-02
DAV:   7    -0.302960303303E+03    0.51431E-04   -0.44064E-05  4416   0.118E-01    0.217E-02
DAV:   8    -0.302960338075E+03   -0.34772E-04   -0.76585E-06  3352   0.902E-02    0.810E-03
DAV:   9    -0.302960330172E+03    0.79032E-05   -0.55113E-06  3224   0.472E-02    0.191E-03
DAV:  10    -0.302960332934E+03   -0.27624E-05   -0.42708E-06  3112   0.563E-02
   1 F= -.30296033E+03 E0= -.30296033E+03  d E =-.212832E-20

WF6, as DFT relaxed it:
R-3; a 4.905, b 4.905, c 13.562, α 90.0, β 90.0, γ 120.0
W 3a 0.000 0.000 0.000
F 18f 0.307 0.307 0.078
W has 6 F at 1.84 Å.

The relaxation of WF6 on the coarser k-mesh, printed by the script:
step  energy/eV  volume/Å³  force/(eV/Å)  pressure/GPa  cycles
   1  -90.15623    120.138        0.0976        -0.495       8
   2  -90.16964     117.75        0.1141        -0.411       9
   3  -90.21643    109.772        0.1762         0.064      12
   4  -90.26393     101.11        0.2595         0.967      12
   5  -90.30127     92.769        0.2239         1.698      10
   6  -90.31371     92.353        0.0908        -0.232      11
   7  -90.31571     94.804        0.0415        -0.357      12
   8  -90.31631     94.141        0.0261        -0.145      10
   9  -90.31648     94.205         0.012        -0.095      12

VASP's OSZICAR for WF6, on the final 7×6×5 k-mesh:
       N       E                     dE             d eps       ncg     rms          rms(c)
DAV:   1    -0.904839333929E+02   -0.90484E+02   -0.13912E+00 10268   0.162E+01    0.476E+01
DAV:   2    -0.903179173933E+02    0.16602E+00   -0.24468E-01 15184   0.680E+00    0.265E+01
DAV:   3    -0.903397434645E+02   -0.21826E-01   -0.10635E-01 13704   0.505E+00    0.647E+00
DAV:   4    -0.903172024510E+02    0.22541E-01   -0.31267E-02 14312   0.253E+00    0.183E-01
DAV:   5    -0.903175156931E+02   -0.31324E-03   -0.25205E-03 13078   0.484E-01    0.536E-01
DAV:   6    -0.903175550394E+02   -0.39346E-04   -0.87966E-05 13952   0.812E-02    0.101E-01
DAV:   7    -0.903175614435E+02   -0.64041E-05   -0.61879E-06  9792   0.383E-02    0.163E-01
DAV:   8    -0.903175588920E+02    0.25515E-05   -0.12711E-06  6944   0.174E-02    0.271E-03
DAV:   9    -0.903175595662E+02   -0.67423E-06   -0.53458E-07  5856   0.734E-03
   1 F= -.90317560E+02 E0= -.90317560E+02  d E =-.213036E-19

The lowest states of the two searches for SbSF, in the potential:
group  atoms  Å³/atom  meV/atom
P21/c     12    20.10       0.0
P21/c     12    20.11       0.0
Pc        24    19.27       1.4
P21/c     12    19.29       1.9
P21/c     12    19.30       1.9
Pna21     12    19.28       2.2
Pna21     12    19.27       2.2
P21       48    19.79       2.6
P21       24    19.52       4.6
P21       24    19.50       4.6
Pbcn      24    20.80       6.1
Pna21     12    19.86       6.9

The lowest of them:
P21/c; a 4.395, b 8.153, c 6.732, α 90.0, β 90.4, γ 90.0
Sb 4e 0.565 0.855 0.765
S 4e 0.233 0.820 0.474
F 4e 0.695 0.545 0.655
Sb has 3 S/F at 2.00–2.48 Å.

The lowest states of the two searches for SbS2F, in the potential:
group  atoms  Å³/atom  meV/atom
P1        16    22.92       0.0
P1        32    22.66       1.8
P1        32    23.23       4.0
P1        32    23.85       4.2
P1        16    23.77       4.4
P1        32    23.20       5.0
P1        16    23.52       6.0
P1        16    22.78       7.8
P1        16    23.26       9.7
P1        16    23.16      10.5
P1        64    23.54      12.4
P1        32    23.58      12.8

The lowest of them:
P1; a 4.132, b 7.792, c 11.569, α 96.8, β 92.5, γ 96.6
Sb 0.925 0.221 0.837
Sb 0.513 0.633 0.846
Sb 0.083 0.925 0.152
Sb 0.603 0.354 0.238
S 0.381 0.397 0.960
S 0.734 0.800 0.529
S 0.004 0.719 0.392
S 0.447 0.086 0.316
S 0.263 0.111 0.673
S 0.842 0.456 0.717
S 0.062 0.854 0.671
S 0.026 0.455 0.399
F 0.352 0.014 0.034
F 0.894 0.721 0.956
F 0.341 0.732 0.154
F 0.938 0.243 0.143
Sb has 3 S/F at 1.94–2.53 Å; S–S contacts of 2.05–2.08 Å.

The lowest states of the two searches for SbS3, in the potential:
group  atoms  Å³/atom  meV/atom
P1        24    25.78       0.0
P1        24    25.65       2.6
P1        24    25.99       3.6
P1        24    25.50       3.9
P1         8    26.41       4.9
P1         8    26.20       5.5
P-1       16    26.19       6.3
P1        24    25.75       7.4
Cc        16    26.02       9.5
P1        16    25.80       9.6
P-1       16    25.27      11.3
P1        16    26.93      11.6

The lowest of them:
P1; a 4.129, b 5.587, c 28.836, α 94.6, β 90.7, γ 110.9
Sb 0.091 0.364 0.862
Sb 0.578 0.750 0.774
Sb 0.949 0.857 0.573
Sb 0.605 0.256 0.490
Sb 0.586 0.384 0.186
Sb 0.109 0.808 0.105
S 0.448 0.311 0.794
S 0.232 0.807 0.842
S 0.594 0.554 0.920
S 0.109 0.586 0.710
S 0.584 0.258 0.960
S 0.123 0.940 0.690
S 0.293 0.806 0.504
S 0.031 0.300 0.557
S 0.428 0.050 0.634
S 0.967 0.439 0.391
S 0.921 0.117 0.426
S 0.597 0.298 0.337
S 0.955 0.354 0.117
S 0.733 0.838 0.173
S 0.057 0.507 0.249
S 0.634 0.720 0.040
S 0.827 0.173 0.282
S 0.366 0.334 0.021
Sb has 3 S at 2.44–2.58 Å; S–S contacts of 2.06–2.09 Å.

The lowest states of the two searches for WS3, in the potential:
group  atoms  Å³/atom  meV/atom
P1        48    20.17       0.0
P1        48    20.39       1.3
P1        48    19.95       5.4
P1        48    20.45       5.6
P1        48    19.98       7.8
P1        48    20.00       9.3
P1        48    20.39      11.0
P1        48    20.24      11.3
P1        24    22.14      12.9
P1        48    20.36      13.6
P1        48    20.33      13.9
P1        24    22.39      14.7

The lowest of them:
P1; a 6.304, b 6.305, c 28.250, α 88.3, β 84.1, γ 60.1
W 0.971 0.382 0.974
W 0.417 0.688 0.755
W 0.365 0.494 0.536
W 0.471 0.883 0.975
W 0.917 0.189 0.755
W 0.866 0.494 0.536
W 0.970 0.883 0.975
W 0.417 0.189 0.755
W 0.365 0.994 0.536
W 0.471 0.382 0.975
W 0.917 0.689 0.755
W 0.865 0.995 0.536
S 0.909 0.049 0.346
S 0.403 0.571 0.369
S 0.108 0.056 0.030
S 0.555 0.862 0.811
S 0.502 0.668 0.592
S 0.167 0.542 0.919
S 0.613 0.848 0.699
S 0.563 0.653 0.480
S 0.490 0.351 0.193
S 0.492 0.803 0.243
S 0.189 0.141 0.334
S 0.608 0.056 0.031
S 0.055 0.362 0.811
S 0.003 0.167 0.592
S 0.666 0.543 0.919
S 0.113 0.348 0.699
S 0.060 0.156 0.480
S 0.305 0.459 0.133
S 0.661 0.565 0.188
S 0.441 0.874 0.375
S 0.108 0.556 0.030
S 0.555 0.362 0.811
S 0.502 0.168 0.591
S 0.167 0.042 0.919
S 0.613 0.348 0.699
S 0.561 0.154 0.480
S 0.002 0.795 0.151
S 0.150 0.093 0.220
S 0.637 0.330 0.314
S 0.609 0.556 0.030
S 0.055 0.862 0.811
S 0.003 0.669 0.592
S 0.666 0.043 0.919
S 0.113 0.848 0.699
S 0.060 0.654 0.480
S 0.153 0.024 0.151
W has 6 S at 2.40–2.41 Å; S–S contacts of 2.00–2.17 Å.

The lowest states of the two searches for WSF4, in the potential:
group  atoms  Å³/atom  meV/atom
P21/c     24    17.03       0.0
P-1       24    17.02       0.0
P21/c     24    17.07       0.5
P21/c     48    17.07       0.5
P-1       24    16.94       0.6
P-1       24    16.91       0.6
P-1       24    16.88       0.9
P21/c     24    16.86       1.0
P21/c     24    16.86       1.0
Pna21     24    16.86       1.2
Pna21     24    16.85       1.2
Pca21     24    17.18       1.7

The lowest of them:
P-1; a 5.753, b 8.359, c 8.517, α 89.9, β 86.2, γ 90.0
W 2i 0.758 0.423 0.731
W 2i 0.258 0.078 0.731
S 2i 0.975 0.604 0.805
S 2i 0.475 0.897 0.805
F 2i 0.764 0.970 0.478
F 2i 0.269 0.710 0.095
F 2i 0.232 0.211 0.905
F 2i 0.736 0.472 0.522
F 2i 0.473 0.515 0.788
F 2i 0.973 0.987 0.788
F 2i 0.992 0.269 0.653
F 2i 0.492 0.232 0.653
W has 5 S/F at 1.84–2.08 Å.

The lowest states of the two searches for WS2F2, in the potential:
group  atoms  Å³/atom  meV/atom
P1        10    18.52       0.0
P21       20    18.23       0.5
P1        20    18.92       1.3
P1        20    19.05       4.2
P1        20    18.90       4.2
P1        20    19.16       5.0
P1        20    18.72       5.1
P1        20    19.60       9.7
P1        20    21.56      12.8
P1        40    21.51      13.3
P1        20    21.56      14.1
P1        20    18.78      16.1

The lowest of them:
P1; a 6.019, b 6.123, c 6.278, α 93.1, β 114.3, γ 114.2
W 0.227 0.057 0.041
W 0.701 0.966 0.938
S 0.100 0.076 0.363
S 0.449 0.685 0.606
S 0.916 0.732 0.134
S 0.011 0.270 0.847
F 0.064 0.801 0.758
F 0.556 0.323 0.293
F 0.513 0.188 0.901
F 0.488 0.885 0.133
W has 5 or 7 S/F at 1.89–2.45 Å, not counting longer bonds; S–S contacts of 2.04 Å; W–W contacts of 2.75 Å.

The lowest states of the two searches for SbWS3F, in the potential:
group  atoms  Å³/atom  meV/atom
C2        48    20.73       0.0
P21       48    20.74       0.0
P1        48    20.90       2.3
P1        48    20.91       2.3
P1        24    20.86       2.6
P1        48    20.69       2.6
P1        48    21.77      26.9
P1        48    23.09      30.2
P1        48    22.53      31.0
P1        48    22.49      31.0
P1        48    22.63      31.0
P1        48    22.68      32.0

The lowest of them:
P1; a 5.478, b 12.515, c 14.816, α 94.5, β 100.6, γ 90.0
Sb 0.818 0.696 0.569
Sb 0.435 0.825 0.301
Sb 0.521 0.913 0.668
Sb 0.232 0.535 0.398
Sb 0.559 0.203 0.570
Sb 0.836 0.319 0.299
Sb 0.117 0.406 0.665
Sb 0.973 0.028 0.396
W 0.813 0.866 0.983
W 0.311 0.740 0.983
W 0.811 0.616 0.983
W 0.312 0.991 0.983
W 0.813 0.366 0.984
W 0.312 0.240 0.984
W 0.811 0.116 0.983
W 0.311 0.491 0.983
S 0.925 0.730 0.875
S 0.034 0.001 0.092
S 0.001 0.853 0.317
S 0.425 0.606 0.874
S 0.533 0.876 0.091
S 0.938 0.877 0.634
S 0.925 0.981 0.875
S 0.032 0.751 0.091
S 0.785 0.509 0.343
S 0.426 0.722 0.624
S 0.424 0.855 0.876
S 0.533 0.626 0.092
S 0.926 0.231 0.875
S 0.033 0.501 0.092
S 0.288 0.354 0.333
S 0.425 0.106 0.875
S 0.532 0.377 0.091
S 0.667 0.379 0.650
S 0.925 0.481 0.875
S 0.033 0.250 0.092
S 0.519 0.016 0.345
S 0.157 0.215 0.622
S 0.426 0.355 0.876
S 0.533 0.125 0.092
F 0.948 0.616 0.676
F 0.101 0.452 0.541
F 0.543 0.779 0.425
F 0.255 0.616 0.291
F 0.684 0.118 0.674
F 0.401 0.969 0.549
F 0.835 0.262 0.418
F 0.994 0.113 0.292
Sb has 3 S/F at 1.95–2.46 Å; W has 6 S at 2.39–2.41 Å.

The lowest states of the two searches for SbW2S5F, in the potential:
group  atoms  Å³/atom  meV/atom
P1        54    20.67       0.0
P1        54    20.65       0.0
P1        54    20.75       0.2
P1        54    20.18       0.7
P1        54    20.48       1.2
P1        54    20.69       2.2
P1        54    20.34       2.4
P1        54    20.84       3.9
P1        54    20.40       5.1
P1        54    20.98       6.1
P1        54    20.36       7.0
P1        54    21.04       9.1

The lowest of them:
P1; a 6.323, b 8.321, c 21.869, α 92.6, β 97.7, γ 101.0
Sb 0.650 0.820 0.436
Sb 0.968 0.115 0.622
Sb 0.012 0.465 0.445
Sb 0.458 0.292 0.482
Sb 0.314 0.750 0.587
Sb 0.141 0.869 0.353
W 0.394 0.842 0.134
W 0.893 0.842 0.133
W 0.469 0.676 0.848
W 0.301 0.009 0.849
W 0.727 0.175 0.134
W 0.227 0.175 0.134
W 0.802 0.010 0.849
W 0.635 0.343 0.849
W 0.060 0.508 0.134
W 0.561 0.508 0.134
W 0.135 0.343 0.848
W 0.968 0.676 0.849
S 0.412 0.050 0.061
S 0.578 0.716 0.061
S 0.487 0.078 0.207
S 0.655 0.746 0.206
S 0.309 0.924 0.461
S 0.432 0.731 0.335
S 0.487 0.885 0.776
S 0.986 0.884 0.776
S 0.561 0.913 0.921
S 0.061 0.913 0.921
S 0.745 0.383 0.061
S 0.912 0.051 0.061
S 0.820 0.411 0.207
S 0.986 0.078 0.206
S 0.723 0.228 0.419
S 0.231 0.325 0.386
S 0.819 0.218 0.776
S 0.320 0.218 0.776
S 0.895 0.247 0.921
S 0.394 0.246 0.921
S 0.079 0.716 0.061
S 0.246 0.383 0.061
S 0.151 0.745 0.206
S 0.320 0.412 0.207
S 0.869 0.616 0.360
S 0.615 0.600 0.509
S 0.153 0.551 0.776
S 0.653 0.551 0.776
S 0.228 0.579 0.921
S 0.728 0.580 0.921
F 0.962 0.996 0.545
F 0.200 0.891 0.643
F 0.563 0.927 0.592
F 0.241 0.247 0.612
F 0.453 0.659 0.655
F 0.828 0.272 0.579
Sb has 3 S/F at 1.89–2.59 Å; W has 6 S at 2.39–2.41 Å.

The lowest states of the two searches for SbWS2F3, in the potential:
group  atoms  Å³/atom  meV/atom
P1        28    17.67       0.0
P1        28    17.68       0.0
P1        28    17.68       0.0
P1        56    17.73       0.2
P1        28    17.74       0.2
P1        28    17.76       0.3
P1        56    18.52     135.5
P1        56    18.36     135.7
P1        56    18.26     136.2
P1        56    18.08     136.8
P1        56    17.99     137.8
P1        56    17.95     138.6

The lowest of them:
P1; a 5.423, b 6.312, c 14.567, α 88.1, β 83.2, γ 89.5
Sb 0.909 0.395 0.153
Sb 0.423 0.454 0.892
Sb 0.941 0.956 0.848
Sb 0.427 0.896 0.109
W 0.087 0.430 0.501
W 0.087 0.929 0.501
W 0.586 0.180 0.501
W 0.587 0.680 0.501
S 0.886 0.672 0.610
S 0.955 0.688 0.392
S 0.455 0.438 0.392
S 0.385 0.422 0.609
S 0.456 0.938 0.393
S 0.386 0.922 0.610
S 0.887 0.172 0.609
S 0.955 0.188 0.393
F 0.227 0.614 0.811
F 0.117 0.231 0.065
F 0.196 0.614 0.121
F 0.631 0.155 0.146
F 0.764 0.517 0.050
F 0.075 0.845 0.955
F 0.658 0.392 0.789
F 0.607 0.740 0.195
F 0.737 0.139 0.931
F 0.236 0.197 0.854
F 0.649 0.754 0.882
F 0.191 0.982 0.208
Sb has 4 F at 1.89–2.25 Å; W has 6 S at 2.39–2.41 Å.

The lowest states of the two searches for Sb2WS5, in the potential:
group  atoms  Å³/atom  meV/atom
P-1       32    22.23       0.0
P1        48    22.19       0.1
P1        64    21.97       0.7
P-1       48    22.64       1.7
P-1       48    22.64       1.7
P1        64    22.07       2.6
P-1       32    21.73       4.6
P1        48    21.97       4.7
P-1       32    22.11       5.0
P-1       32    22.15       6.0
P-1       32    22.08      10.5
P1        32    23.43      11.3

The lowest of them:
P-1; a 7.214, b 10.022, c 10.895, α 109.7, β 98.3, γ 100.3
Sb 2i 0.702 0.694 0.580
Sb 2i 0.376 0.663 0.265
Sb 2i 0.187 0.699 0.582
Sb 2i 0.872 0.692 0.205
W 2i 0.616 0.919 0.047
W 2i 0.177 0.885 0.039
S 2i 0.410 0.487 0.651
S 2i 0.547 0.169 0.501
S 2i 0.451 0.083 0.172
S 2i 0.660 0.861 0.259
S 2i 0.172 0.269 0.021
S 2i 0.899 0.504 0.635
S 2i 0.039 0.176 0.502
S 2i 0.936 0.072 0.152
S 2i 0.175 0.877 0.260
S 2i 0.677 0.295 0.039
Sb has 4 or 5 S at 2.45–2.93 Å; W has 5 or 6 S at 2.23–2.61 Å; W–W contacts of 2.75–2.85 Å.
